# More states and competing phases in DFT: K2NaCa6Ta6Tl2CuO24

DFT here is VASP in r²SCAN+rVV10.

TlCu2O2, as DFT relaxed it:
Imma; a 5.455, b 6.022, c 8.953, α 90.0, β 90.0, γ 90.0
Tl 4e 0.000 0.750 0.897
Cu 4d 0.750 0.250 0.750
Cu 4b 0.500 0.500 0.000
O 8h 0.500 0.031 0.798
Tl has 2 O at 2.43 Å; Cu has 2 or 4 O at 1.82–1.94 Å.

The relaxation of TlCu2O2 on the coarser k-mesh, printed by the script:
step   energy/eV  volume/Å³  force/(eV/Å)  pressure/GPa  cycles
   1   -177.3482    150.167        0.2396        -1.038      20
   2  -177.36539    147.179        0.2348         0.299      15
   3  -177.37488    146.872        0.0259        -0.006      14
   4  -177.37494     146.93         0.015        -0.074      15
   5  -177.37547    146.874        0.0048         0.268      14
   6  -177.37504     147.27        0.0134        -0.236      15
   7  -177.37523    147.047        0.0011         0.023      15

VASP's OSZICAR for TlCu2O2, on the final 6×5×5 k-mesh:
       N       E                     dE             d eps       ncg     rms          rms(c)
DAV:   1     0.154008267181E+04    0.15401E+04   -0.53244E+04 13856   0.227E+03
DAV:   2     0.137224747771E+03   -0.14029E+04   -0.13194E+04 14072   0.772E+02
DAV:   3    -0.179807771406E+03   -0.31703E+03   -0.29046E+03 18592   0.453E+02
DAV:   4    -0.216672996015E+03   -0.36865E+02   -0.35464E+02 21448   0.159E+02
DAV:   5    -0.218069768148E+03   -0.13968E+01   -0.13850E+01 20424   0.347E+01
DAV:   6    -0.218136254780E+03   -0.66487E-01   -0.66335E-01 20880   0.689E+00    0.311E+01
DAV:   7    -0.178555722894E+03    0.39581E+02   -0.59128E+01 15368   0.100E+02    0.380E+01
DAV:   8    -0.177898321381E+03    0.65740E+00   -0.11704E+01 19392   0.321E+01    0.237E+01
DAV:   9    -0.177348161994E+03    0.55016E+00   -0.24597E+00 19520   0.189E+01    0.104E+01
DAV:  10    -0.177406595293E+03   -0.58433E-01   -0.10769E+00 22960   0.896E+00    0.518E+00
DAV:  11    -0.177400796712E+03    0.57986E-02   -0.14931E-01 18896   0.487E+00    0.269E+00
DAV:  12    -0.177382238758E+03    0.18558E-01   -0.27022E-01 20784   0.619E+00    0.156E+00
DAV:  13    -0.177374580321E+03    0.76584E-02   -0.40760E-02 16984   0.258E+00    0.371E-01
DAV:  14    -0.177375095774E+03   -0.51545E-03   -0.74831E-03 20344   0.957E-01    0.249E-01
DAV:  15    -0.177375708943E+03   -0.61317E-03   -0.11858E-03 19080   0.336E-01    0.931E-02
DAV:  16    -0.177375805551E+03   -0.96609E-04   -0.19660E-04 17824   0.164E-01    0.626E-02
DAV:  17    -0.177375838199E+03   -0.32647E-04   -0.49303E-05 13992   0.125E-01    0.217E-02
DAV:  18    -0.177375839444E+03   -0.12455E-05   -0.26193E-05 15264   0.574E-02
   1 F= -.17737584E+03 E0= -.17737584E+03  d E =-.264283E-21  mag=     1.9999

Cu, as DFT relaxed it:
Fm-3m; a 3.561, b 3.561, c 3.561, α 90.0, β 90.0, γ 90.0
Cu 4a 0.000 0.000 0.000
Cu has 12 neighbours at 2.52 Å.

The relaxation of Cu on the coarser k-mesh, printed by the script:
step  energy/eV  volume/Å³  force/(eV/Å)  pressure/GPa  cycles
   1  -10.55191     11.454             0         -2.73       8
   2  -10.55364     11.261             0        -0.175      11
   3  -10.54622     11.261             0         0.394       8
   4  -10.54628     11.286             0        -0.132      12

VASP's OSZICAR for Cu, on the final 16×16×16 k-mesh:
       N       E                     dE             d eps       ncg     rms          rms(c)
DAV:   1    -0.106254215182E+02   -0.10625E+02   -0.66553E-01  6004   0.853E+00    0.321E+00
DAV:   2    -0.105714307947E+02    0.53991E-01   -0.10028E+00  7188   0.109E+01    0.164E+00
DAV:   3    -0.105464870375E+02    0.24944E-01   -0.16833E-01  7212   0.416E+00    0.105E-01
DAV:   4    -0.105470262268E+02   -0.53919E-03   -0.15922E-03  7096   0.243E-01    0.528E-02
DAV:   5    -0.105470399485E+02   -0.13722E-04   -0.20643E-05  6564   0.570E-02    0.272E-02
DAV:   6    -0.105470297061E+02    0.10242E-04   -0.45987E-05  7144   0.574E-02    0.409E-03
DAV:   7    -0.105470300258E+02   -0.31968E-06   -0.86341E-07  6908   0.887E-03    0.235E-03
DAV:   8    -0.105470300862E+02   -0.60442E-07   -0.22244E-08  4128   0.131E-03
   1 F= -.10547030E+02 E0= -.10546276E+02  d E =-.150813E-02

TlCuO, as DFT relaxed it:
I-4m2; a 8.552, b 8.552, c 5.991, α 90.0, β 90.0, γ 90.0
Tl 8i 0.000 0.712 0.505
Cu 8g 0.852 0.148 0.000
O 8i 0.000 0.712 0.098
Tl has 3 O at 2.44–2.64 Å; Cu has 2 O at 1.84 Å.

The relaxation of TlCuO on the coarser k-mesh, printed by the script:
step   energy/eV  volume/Å³  force/(eV/Å)  pressure/GPa  cycles
   1   -282.6406     222.67         0.109        -0.923      10
   2  -282.64436    218.246         0.114        -0.289      13
   3  -282.66177    219.212        0.0221         0.097      13
   4  -282.66174    220.347        0.0079        -0.125      15
   5  -282.66207    219.869        0.0016        -0.209      14
   6  -282.61374    210.423        0.0885         1.195      14
   7   -282.6621    219.049        0.0035        -0.001      12

VASP's OSZICAR for TlCuO, on the final 5×4×4 k-mesh:
       N       E                     dE             d eps       ncg     rms          rms(c)
DAV:   1    -0.282953223353E+03   -0.28295E+03   -0.32591E+00  4695   0.222E+01    0.793E+00
DAV:   2    -0.282889340549E+03    0.63883E-01   -0.40209E+00  5048   0.294E+01    0.589E+00
DAV:   3    -0.282654631556E+03    0.23471E+00   -0.79621E-01  5184   0.137E+01    0.663E-01
DAV:   4    -0.282660828760E+03   -0.61972E-02   -0.73421E-02  6832   0.216E+00    0.523E-01
DAV:   5    -0.282662378376E+03   -0.15496E-02   -0.15513E-02  7392   0.104E+00    0.177E-01
DAV:   6    -0.282662062832E+03    0.31554E-03   -0.91516E-04  7064   0.314E-01    0.104E-01
DAV:   7    -0.282662047948E+03    0.14884E-04   -0.11009E-03  7800   0.252E-01    0.584E-02
DAV:   8    -0.282662065895E+03   -0.17947E-04   -0.17983E-04  5832   0.197E-01    0.215E-02
DAV:   9    -0.282662059716E+03    0.61786E-05   -0.41916E-05  4320   0.855E-02    0.674E-03
DAV:  10    -0.282662061631E+03   -0.19146E-05   -0.12494E-05  4272   0.230E-02
   1 F= -.28266206E+03 E0= -.28266206E+03  d E =-.352725E-12

TaTl5O5, as DFT relaxed it:
Cmc21; a 10.726, b 11.731, c 13.594, α 90.0, β 90.0, γ 90.0
Ta 4a 0.500 0.753 0.894
Ta 4a 0.500 0.991 0.482
Tl 4a 0.500 0.263 0.103
Tl 4a 0.500 0.512 0.758
Tl 8b 0.836 0.016 0.002
Tl 8b 0.660 0.967 0.744
Tl 8b 0.665 0.208 0.613
Tl 8b 0.663 0.242 0.867
O 4a 0.500 0.935 0.345
O 4a 0.500 0.056 0.617
O 4a 0.500 0.177 0.261
O 4a 0.500 0.311 0.531
O 8b 0.635 0.886 0.515
O 8b 0.633 0.646 0.859
O 8b 0.622 0.877 0.942
Ta has 6 O at 1.95–2.10 Å; Tl has 2 to 4 O at 2.37–2.93 Å.

The relaxation of TaTl5O5 on the coarser k-mesh, printed by the script:
step    energy/eV  volume/Å³  force/(eV/Å)  pressure/GPa  cycles
   1  -1437.50086    908.369        0.1875         -1.35       9
   2  -1437.64386    890.322        0.1933        -0.949      12
   3   -1437.7804     866.22        0.1053        -0.364      13
   4  -1437.80326     851.98        0.0148         0.062      12
   5  -1437.80414    854.215         0.004         0.034      15
   6  -1437.80232    858.998        0.0076        -0.153      21
   7  -1437.80406    855.572        0.0022        -0.071      13
   8  -1437.76089    855.572        0.0776        -0.022      10
   9   -1437.7258    838.574        0.0853         0.635      12
  10  -1437.76463    855.231        0.0092        -0.036      14

VASP's OSZICAR for TaTl5O5, on the final 3×3×2 k-mesh:
       N       E                     dE             d eps       ncg     rms          rms(c)
DAV:   1    -0.143793185843E+04   -0.14379E+04   -0.11172E+01  5952   0.180E+01    0.785E+01
DAV:   2    -0.143776147112E+04    0.17039E+00   -0.13553E+00  7536   0.668E+00    0.523E+01
DAV:   3    -0.143779586262E+04   -0.34391E-01   -0.52571E-01  7626   0.389E+00    0.495E+00
DAV:   4    -0.143776418330E+04    0.31679E-01   -0.13373E-01  7815   0.218E+00    0.108E+00
DAV:   5    -0.143776471904E+04   -0.53575E-03   -0.19162E-02  7167   0.661E-01    0.224E-01
DAV:   6    -0.143776454921E+04    0.16983E-03   -0.18518E-03  7473   0.301E-01    0.182E-01
DAV:   7    -0.143776463207E+04   -0.82856E-04   -0.69050E-04  6348   0.101E-01    0.473E-02
DAV:   8    -0.143776461872E+04    0.13343E-04   -0.16165E-04  5466   0.716E-02    0.396E-02
DAV:   9    -0.143776462338E+04   -0.46581E-05   -0.48642E-05  3945   0.299E-02
   1 F= -.14377646E+04 E0= -.14377646E+04  d E =-.529068E-84

Ca3Ta2O8, as DFT relaxed it:
I41/a (origin choice 1); a 11.629, b 11.629, c 10.003, α 90.0, β 90.0, γ 90.0
Ca 16f 0.628 0.298 0.224
Ca 4b 0.000 0.000 0.500
Ca 4a 0.000 0.000 0.000
Ta 16f 0.694 0.080 0.001
O 16f 0.540 0.188 0.370
O 16f 0.960 0.848 0.115
O 16f 0.446 0.363 0.181
O 16f 0.289 0.187 0.645
Ca has 4 to 8 O at 2.16–2.58 Å; Ta has 6 O at 1.88–2.19 Å.

The relaxation of Ca3Ta2O8 on the coarser k-mesh, printed by the script:
step   energy/eV  volume/Å³  force/(eV/Å)  pressure/GPa  cycles
   1  -905.30133     683.35        0.1012        -1.167       9
   2  -905.33417     676.76        0.0705        -0.017      11
   3  -905.23056    669.906        0.2744         0.861      12
   4  -905.34094    676.402         0.012         0.001      15

VASP's OSZICAR for Ca3Ta2O8, on the final 3×3×3 k-mesh:
       N       E                     dE             d eps       ncg     rms          rms(c)
DAV:   1    -0.906543308444E+03   -0.90654E+03   -0.18550E+01  4215   0.142E+01    0.127E+02
DAV:   2    -0.905289008206E+03    0.12543E+01   -0.36155E+00  5415   0.107E+01    0.682E+01
DAV:   3    -0.905397022198E+03   -0.10801E+00   -0.11668E+00  5895   0.331E+00    0.136E+01
DAV:   4    -0.905353746468E+03    0.43276E-01   -0.56458E-01  5310   0.276E+00    0.157E+00
DAV:   5    -0.905340936203E+03    0.12810E-01   -0.93011E-02  5550   0.112E+00    0.293E-01
DAV:   6    -0.905341071916E+03   -0.13571E-03   -0.49933E-03  5355   0.284E-01    0.220E-01
DAV:   7    -0.905341025012E+03    0.46904E-04   -0.60179E-04  5715   0.108E-01    0.701E-02
DAV:   8    -0.905341010125E+03    0.14887E-04   -0.41771E-05  3345   0.473E-02
   1 F= -.90534101E+03 E0= -.90534101E+03  d E =-.211440E-34

Tl4O3, as DFT relaxed it:
P21/m; a 7.584, b 3.476, c 10.917, α 90.0, β 109.4, γ 90.0
Tl 2e 0.426 0.750 0.609
Tl 2e 0.066 0.250 0.367
Tl 2e 0.306 0.250 0.854
Tl 2e 0.778 0.250 0.867
O 2e 0.222 0.250 0.599
O 2e 0.475 0.250 0.174
O 2e 0.636 0.250 0.611
Tl has 3 or 6 O at 2.23–2.80 Å.

The relaxation of Tl4O3 on the coarser k-mesh, printed by the script:
step   energy/eV  volume/Å³  force/(eV/Å)  pressure/GPa  cycles
   1  -466.08448    280.253        0.1329        -0.918       9
   2   -466.1035    274.683        0.1255        -0.371      11
   3  -466.11226    270.418          0.03         0.146      12
   4   -466.1142    271.441        0.0044         0.008      12

VASP's OSZICAR for Tl4O3, on the final 7×3×3 k-mesh:
       N       E                     dE             d eps       ncg     rms          rms(c)
DAV:   1    -0.466139253425E+03   -0.46614E+03   -0.30853E+00  5592   0.190E+01    0.153E+00
DAV:   2    -0.466112760970E+03    0.26492E-01   -0.37419E-01  6080   0.696E+00    0.791E-01
DAV:   3    -0.466112157150E+03    0.60382E-03   -0.46517E-02  5584   0.242E+00    0.432E-01
DAV:   4    -0.466113091206E+03   -0.93406E-03   -0.10813E-02  6144   0.970E-01    0.161E-01
DAV:   5    -0.466113387120E+03   -0.29591E-03   -0.17651E-03  5968   0.526E-01    0.599E-02
DAV:   6    -0.466113370278E+03    0.16842E-04   -0.41938E-04  6000   0.258E-01    0.199E-02
DAV:   7    -0.466113382711E+03   -0.12434E-04   -0.97233E-05  6160   0.823E-02    0.109E-02
DAV:   8    -0.466113386090E+03   -0.33786E-05   -0.13480E-05  3544   0.498E-02
   1 F= -.46611339E+03 E0= -.46611339E+03  d E =-.989507E-40

TaTlO3, as DFT relaxed it:
C2/c; a 13.018, b 7.519, c 13.011, α 90.0, β 109.9, γ 90.0
Ta 4c 0.750 0.750 0.000
Ta 4b 0.000 0.500 0.000
Ta 4a 0.000 0.000 0.500
Ta 4e 0.500 0.753 0.750
Tl 8f 0.239 0.570 0.759
Tl 4d 0.250 0.750 0.000
Tl 4e 0.000 0.764 0.750
O 8f 0.344 0.755 0.656
O 8f 0.845 0.935 0.971
O 8f 0.343 0.064 0.965
O 8f 0.529 0.935 0.654
O 8f 0.970 0.750 0.530
O 8f 0.534 0.564 0.657
Ta has 6 O at 1.97–2.01 Å; Tl has 6 O at 2.63–2.97 Å.

The relaxation of TaTlO3 on the coarser k-mesh, printed by the script:
step    energy/eV  volume/Å³  force/(eV/Å)  pressure/GPa  cycles
   1  -1065.51277      603.5        0.1286        -1.166       8
   2  -1065.55162     598.71        0.0108         0.039      11

VASP's OSZICAR for TaTlO3, on the final 4×4×2 k-mesh:
       N       E                     dE             d eps       ncg     rms          rms(c)
DAV:   1    -0.106569484426E+04   -0.10657E+04   -0.12317E+01 10056   0.187E+01    0.108E+02
DAV:   2    -0.106568501415E+04    0.98301E-02   -0.82710E-01 13400   0.454E+00    0.720E+01
DAV:   3    -0.106569250899E+04   -0.74948E-02   -0.13895E-01 12104   0.189E+00    0.805E+00
DAV:   4    -0.106568649172E+04    0.60173E-02   -0.23706E-02 13280   0.860E-01    0.499E-01
DAV:   5    -0.106568651425E+04   -0.22534E-04   -0.14953E-03 14152   0.215E-01    0.413E-01
DAV:   6    -0.106568646755E+04    0.46708E-04   -0.13198E-04 10600   0.722E-02    0.475E-02
DAV:   7    -0.106568646367E+04    0.38733E-05   -0.14005E-05  6256   0.338E-02
   1 F= -.10656865E+04 E0= -.10656865E+04  d E =-.927778E-30

Tl, as DFT relaxed it:
Im-3m; a 3.885, b 3.885, c 3.885, α 90.0, β 90.0, γ 90.0
Tl 2a 0.000 0.000 0.000
Tl has 14 neighbours at 3.36–3.89 Å.

The relaxation of Tl on the coarser k-mesh, printed by the script:
step  energy/eV  volume/Å³  force/(eV/Å)  pressure/GPa  cycles
   1  -52.57913     30.512             0        -1.212       7
   2  -52.58264     29.906             0         -0.61      10
   3  -52.58364     29.322             0         0.059      10

VASP's OSZICAR for Tl, on the final 12×12×12 k-mesh:
       N       E                     dE             d eps       ncg     rms          rms(c)
DAV:   1    -0.526153099177E+02   -0.52615E+02   -0.31772E-01  5248   0.681E+00    0.540E-01
DAV:   2    -0.526028544461E+02    0.12455E-01   -0.26650E-02  5520   0.201E+00    0.164E-01
DAV:   3    -0.526021131016E+02    0.74134E-03   -0.39083E-03  5744   0.757E-01    0.598E-02
DAV:   4    -0.526021539280E+02   -0.40826E-04   -0.16925E-04  5648   0.789E-02    0.691E-03
DAV:   5    -0.526021567197E+02   -0.27917E-05   -0.25215E-06  6144   0.819E-03    0.240E-03
DAV:   6    -0.526021594449E+02   -0.27251E-05   -0.12730E-06  6592   0.395E-03    0.755E-04
DAV:   7    -0.526021595793E+02   -0.13443E-06   -0.11845E-08  3488   0.656E-04
   1 F= -.52602160E+02 E0= -.52600231E+02  d E =-.385712E-02

CaTl2O2, as DFT relaxed it:
R-3m; a 3.451, b 3.451, c 27.523, α 90.0, β 90.0, γ 120.0
Ca 3a 0.000 0.000 0.000
Tl 6c 0.333 0.667 0.896
O 6c 0.667 0.333 0.953
Ca has 6 O at 2.37 Å; Tl has 3 O at 2.54 Å.

The relaxation of CaTl2O2 on the coarser k-mesh, printed by the script:
step   energy/eV  volume/Å³  force/(eV/Å)  pressure/GPa  cycles
   1  -137.14581     97.929        0.1603        -1.133       8
   2  -137.15478      95.98        0.1653        -0.437      11
   3  -137.15957      94.64        0.0085         0.046      11

VASP's OSZICAR for CaTl2O2, on the final 8×8×3 k-mesh:
       N       E                     dE             d eps       ncg     rms          rms(c)
DAV:   1    -0.137211540351E+03   -0.13721E+03   -0.10206E+00  6744   0.132E+01    0.135E+00
DAV:   2    -0.137162121749E+03    0.49419E-01   -0.23065E-01  8528   0.546E+00    0.103E+00
DAV:   3    -0.137160785276E+03    0.13365E-02   -0.18833E-02  7120   0.155E+00    0.594E-01
DAV:   4    -0.137160741356E+03    0.43919E-04   -0.10320E-02  7480   0.115E+00    0.141E-01
DAV:   5    -0.137160545170E+03    0.19619E-03   -0.13825E-03  7976   0.520E-01    0.596E-02
DAV:   6    -0.137160577130E+03   -0.31960E-04   -0.13793E-04  7296   0.135E-01    0.165E-02
DAV:   7    -0.137160580102E+03   -0.29715E-05   -0.14297E-05  6368   0.336E-02    0.685E-03
DAV:   8    -0.137160580778E+03   -0.67652E-06   -0.18095E-06  3944   0.143E-02
   1 F= -.13716058E+03 E0= -.13716058E+03  d E =-.245940E-21

TlCu3O2, as DFT relaxed it:
P-3m1; a 5.404, b 5.404, c 3.572, α 90.0, β 90.0, γ 120.0
Tl 1a 0.000 0.000 0.000
Cu 3f 0.000 0.500 0.500
O 2d 0.667 0.333 0.234
Tl has 6 O at 3.23 Å; Cu has 2 O at 1.83 Å.

The relaxation of TlCu3O2 on the coarser k-mesh, printed by the script:
step  energy/eV  volume/Å³  force/(eV/Å)  pressure/GPa  cycles
   1  -98.75901     98.749        0.0819         -1.16      10
   2  -98.77909      96.77        0.0537        -0.736      12
   3  -98.80015      94.91        0.0206        -0.459      12
   4  -98.81613     93.083        0.0051        -0.156      12
   5  -98.82664     91.502        0.0203         0.032      12
   6  -98.83014     90.053        0.0189         0.143      12
   7  -98.83065     89.967        0.0015          0.08      13
   8  -98.83048     90.333        0.0106        -0.061      17

VASP's OSZICAR for TlCu3O2, on the final 7×5×5 k-mesh:
       N       E                     dE             d eps       ncg     rms          rms(c)
DAV:   1    -0.988724128924E+02   -0.98872E+02   -0.91179E-01  3368   0.119E+01    0.343E+00
DAV:   2    -0.988701642607E+02    0.22486E-02   -0.76844E-01  3280   0.126E+01    0.233E+00
DAV:   3    -0.988268324026E+02    0.43332E-01   -0.17280E-01  2952   0.672E+00    0.492E-01
DAV:   4    -0.988274795837E+02   -0.64718E-03   -0.11873E-02  3856   0.119E+00    0.228E-01
DAV:   5    -0.988277899034E+02   -0.31032E-03   -0.15952E-03  3560   0.421E-01    0.803E-02
DAV:   6    -0.988277441486E+02    0.45755E-04   -0.12589E-04  3648   0.150E-01    0.324E-02
DAV:   7    -0.988277532625E+02   -0.91139E-05   -0.53832E-05  3792   0.623E-02    0.148E-02
DAV:   8    -0.988277564457E+02   -0.31832E-05   -0.25641E-06  2136   0.272E-02    0.325E-03
DAV:   9    -0.988277574348E+02   -0.98911E-06   -0.10574E-06  1864   0.111E-02
   1 F= -.98827757E+02 E0= -.98827757E+02  d E =-.253629E-16

NaCu2O2, as DFT relaxed it:
Pnma; a 6.111, b 2.922, c 12.934, α 90.0, β 90.0, γ 90.0
Na 4c 0.352 0.750 0.922
Cu 4c 0.864 0.750 0.891
Cu 4c 0.390 0.750 0.244
O 4c 0.355 0.750 0.102
O 4c 0.923 0.750 0.116
Na has 5 O at 2.28–2.33 Å; Cu has 2 or 4 O at 1.83–1.98 Å.

The relaxation of NaCu2O2 on the coarser k-mesh, printed by the script:
step   energy/eV  volume/Å³  force/(eV/Å)  pressure/GPa  cycles
   1  -164.15319    237.834        0.2685        -1.173      21
   2  -164.19372    233.106        0.2689         0.262      16
   3  -164.22567    230.431        0.0844         0.253      13
   4   -164.2321    230.818        0.0212         0.226      13
   5  -164.23343    231.341        0.0127        -0.066      18
   6  -164.23377    230.934         0.011         0.015      18

VASP's OSZICAR for NaCu2O2, on the final 8×4×2 k-mesh:
       N       E                     dE             d eps       ncg     rms          rms(c)
DAV:   1     0.260494368245E+04    0.26049E+04   -0.87348E+04 12968   0.218E+03
DAV:   2     0.288381886185E+03   -0.23166E+04   -0.22069E+04 13248   0.771E+02
DAV:   3    -0.171524121988E+03   -0.45991E+03   -0.42370E+03 18768   0.347E+02
DAV:   4    -0.229745531191E+03   -0.58221E+02   -0.55087E+02 20672   0.127E+02
DAV:   5    -0.232553925327E+03   -0.28084E+01   -0.27445E+01 19488   0.340E+01
DAV:   6    -0.232691133875E+03   -0.13721E+00   -0.13630E+00 20696   0.676E+00    0.437E+01
DAV:   7    -0.166171224190E+03    0.66520E+02   -0.10969E+02 18072   0.928E+01    0.493E+01
DAV:   8    -0.165545021572E+03    0.62620E+00   -0.15938E+01 19320   0.254E+01    0.369E+01
DAV:   9    -0.164474943796E+03    0.10701E+01   -0.45729E+00 16980   0.187E+01    0.179E+01
DAV:  10    -0.164213175572E+03    0.26177E+00   -0.24865E+00 20008   0.144E+01    0.947E+00
DAV:  11    -0.164337055035E+03   -0.12388E+00   -0.12544E+00 21336   0.698E+00    0.394E+00
DAV:  12    -0.164239083674E+03    0.97971E-01   -0.39102E-01 18048   0.604E+00    0.232E+00
DAV:  13    -0.164243159162E+03   -0.40755E-02   -0.15204E-01 20344   0.355E+00    0.970E-01
DAV:  14    -0.164242319240E+03    0.83992E-03   -0.17752E-02 17440   0.121E+00    0.626E-01
DAV:  15    -0.164243034054E+03   -0.71481E-03   -0.39975E-03 21400   0.419E-01    0.291E-01
DAV:  16    -0.164243311648E+03   -0.27759E-03   -0.90163E-04 21000   0.191E-01    0.168E-01
DAV:  17    -0.164243372293E+03   -0.60645E-04   -0.19447E-04 14936   0.128E-01    0.564E-02
DAV:  18    -0.164243386729E+03   -0.14436E-04   -0.35390E-05 14728   0.430E-02    0.228E-02
DAV:  19    -0.164243393144E+03   -0.64156E-05   -0.10155E-05 10020   0.391E-02    0.118E-02
DAV:  20    -0.164243394283E+03   -0.11388E-05   -0.57687E-06  8192   0.196E-02
   1 F= -.16424339E+03 E0= -.16424339E+03  d E =-.244054E-18  mag=     3.9995

KCa2Ta3O10, as DFT relaxed it:
Amm2; a 3.897, b 3.902, c 29.730, α 90.0, β 90.0, γ 90.0
K 2a 0.000 0.500 0.263
Ca 2a 0.000 0.500 0.425
Ca 2a 0.000 0.000 0.077
Ta 2b 0.500 0.500 0.143
Ta 2b 0.500 0.000 0.358
Ta 2b 0.500 0.000 0.499
O 2a 0.000 0.500 0.127
O 2a 0.000 0.000 0.371
O 2b 0.500 0.500 0.371
O 2b 0.500 0.000 0.127
O 2b 0.500 0.500 0.202
O 2b 0.500 0.000 0.298
O 2b 0.500 0.500 0.065
O 2b 0.500 0.000 0.433
O 2a 0.000 0.000 0.498
O 2b 0.500 0.500 0.498
K has 6 O at 2.66–2.94 Å; Ca has 8 or 12 O at 2.46–2.92 Å; Ta has 5 or 6 O at 1.77–2.00 Å, not counting longer bonds.

The relaxation of KCa2Ta3O10 on the coarser k-mesh, printed by the script:
step   energy/eV  volume/Å³  force/(eV/Å)  pressure/GPa  cycles
   1  -292.18342     228.19        0.2006        -0.361      11
   2   -292.1916    226.277        0.0293         0.001      12
   3  -292.19177     226.03        0.0079         0.001      14

VASP's OSZICAR for KCa2Ta3O10, on the final 6×6×2 k-mesh:
       N       E                     dE             d eps       ncg     rms          rms(c)
DAV:   1    -0.292424229129E+03   -0.29242E+03   -0.51030E+00  6584   0.135E+01    0.771E+01
DAV:   2    -0.292200050116E+03    0.22418E+00   -0.91648E-01  8076   0.844E+00    0.440E+01
DAV:   3    -0.292213424688E+03   -0.13375E-01   -0.21443E-01  8736   0.452E+00    0.644E+00
DAV:   4    -0.292196995541E+03    0.16429E-01   -0.69199E-02  8666   0.243E+00    0.131E+00
DAV:   5    -0.292197432801E+03   -0.43726E-03   -0.14181E-02  7648   0.676E-01    0.287E-01
DAV:   6    -0.292197230626E+03    0.20217E-03   -0.19704E-03  8490   0.404E-01    0.215E-01
DAV:   7    -0.292197172947E+03    0.57679E-04   -0.27455E-04  7592   0.125E-01    0.131E-01
DAV:   8    -0.292197112223E+03    0.60724E-04   -0.24604E-04  7648   0.106E-01    0.321E-02
DAV:   9    -0.292197112040E+03    0.18327E-06   -0.55753E-05  7160   0.523E-02    0.286E-02
DAV:  10    -0.292197108213E+03    0.38264E-05   -0.63104E-06  4512   0.238E-02
   1 F= -.29219711E+03 E0= -.29219711E+03  d E =-.765352E-16
